# Vibrations at the zone centre, in DFT: In2Ni3Si3, polymorph S5

The nominal charges in In2Ni3Si3 are In +3, Ni +2 and Si -4.

Settings, polymorph S5 of In2Ni3Si3
Our DFT code, 500 eV, 0 K, no spin or spin–orbit coupling; structure and forces: r²SCAN+rVV10
occupations: Gaussian smearing of 0.1 eV; no gap in r²SCAN+rVV10 on the 10×8×3 k-mesh
error bars cover: k-mesh, cutoff, step and force noise; never the functional's error or temperature
not calculated: wave vectors other than Γ, anharmonicity

Optical modes at Γ, polymorph S5 of In2Ni3Si3: P-1, 16 atoms, 14.98 Å³/atom
modes: 45; imaginary: 0; noise floor of the force constants, for the lowest mode: 1 cm⁻¹
total energy at rest: -3833.8724 eV/atom, comparable only within one build of our DFT code
Raman active: 21Ag; infrared active: 24Au; silent: none
mode  cm⁻¹         symmetry  kinetic energy; motion
1     41.2 ± 0.6   Ag        In 78%, Ni 15%
2     47.3         Ag        In 91%
44    386.6        Au        Ni 88%
45    388.1 ± 0.5  Au        Si 75%, Ni 25%; stretches Ni–Si

The learned potential's modes at Γ less DFT's, paired in order, polymorph S5 of In2Ni3Si3
mean: -1.5 cm⁻¹; root mean square: 4.1; largest in size: 9.4
the potential's lowest: 44 cm⁻¹; its highest: 395

Wall time and hardware
Our DFT code, r²SCAN+rVV10, a relaxation of the cell and the atoms: 16 atoms (P-1 at rest), 10×8×3 k-points, 500 eV, 7 s on one NVIDIA H100 GPU
Our DFT code, r²SCAN+rVV10, the forces and stress at rest: 16 atoms (P-1 at rest), 10×8×3 k-points, 500 eV, 4 s on one NVIDIA H100 GPU
Our DFT code, r²SCAN+rVV10, the forces of a displaced cell: 16 atoms (P-1 at rest), 10×8×3 k-points, 500 eV, 4 s (median of 48 runs) on one NVIDIA H100 GPU
Our DFT code, r²SCAN+rVV10, the forces of a frozen mode: 16 atoms (P-1 at rest), 10×8×3 k-points, 500 eV, 4 s (median of 4 runs) on one NVIDIA H100 GPU
Our DFT code, r²SCAN+rVV10, the forces of a frozen mode: 16 atoms (P-1 at rest), 14×11×4 k-points, 500 eV, 5 s (median of 4 runs) on one NVIDIA H100 GPU
Our DFT code, r²SCAN+rVV10, the forces of a frozen mode: 16 atoms (P-1 at rest), 10×8×3 k-points, 650 eV, 4 s (median of 4 runs) on one NVIDIA H100 GPU
